# A search for the first reaction for F1-1: Na4SrTe2F2

Its self-consistent runs, the preliminary ones and those for corrections included. Energies and band edges depend on the cutoff and k-points, and different programs and functionals share no zero
| Program | Functional | Cutoff (eV) | Cell | Å³/atom | k-points | Energy (eV) | Pressure (GPa) | Largest force (eV/Å) |
| --- | --- | --- | --- | --- | --- | --- | --- | --- |
| VASP | r2scan+rvv10 (spin) | 500 | Sr1F2 | 16.284 | 10 | −38.01568 |  | 0.0000 |
| VASP | r2scan+rvv10 | 600 | Sr1F2 | 15.960 | 8 | −38.01176 | 0.040 | 0.0000 |
| VASP | r2scan+rvv10 | 600 | Sr1F2 | 15.960 | 22 | −38.01267 | 0.046 | 0.0000 |
| VASP | r2scan+rvv10 (spin) | 500 | Sr1Te1 | 37.792 | 8 | −48.85987 |  | 0.0000 |
| VASP | r2scan+rvv10 | 600 | Sr1Te1 | 37.225 | 8 | −48.86227 | −0.003 | 0.0000 |
| VASP | r2scan+rvv10 | 600 | Sr1Te1 | 37.225 | 20 | −48.87360 | −0.071 | 0.0000 |
| VASP | r2scan+rvv10 (spin) | 500 | Na3Te1F1 | 20.095 | 8 | −47.29690 |  | 0.0000 |
| VASP | r2scan+rvv10 | 600 | Na3Te1F1 | 19.891 | 6 | −47.28407 | −0.008 | 0.0000 |
| VASP | r2scan+rvv10 | 600 | Na3Te1F1 | 19.891 | 19 | −47.29899 | 0.017 | 0.0000 |
| VASP | r2scan+rvv10 | 600 | O1H2 | 650.000 | 1 | −15.06426 | −0.002 | 0.0012 |
| VASP | r2scan+rvv10 | 600 | O1H2 | 650.000 | 1 | −15.06427 | −0.002 | 0.0012 |
| VASP | r2scan+rvv10 (spin) | 500 | H24O12 | 7.553 | 6 | −189.25167 |  | 0.1471 |
| VASP | r2scan+rvv10 | 600 | H24O12 | 7.623 | 6 | −189.36414 | 0.038 | 0.0126 |
| VASP | r2scan+rvv10 | 600 | H24O12 | 7.623 | 16 | −189.36403 | −0.232 | 0.0126 |
| VASP | r2scan+rvv10 (spin) | 500 | H24O12 | 7.799 | 6 | −189.14530 |  | 0.1302 |
| VASP | r2scan+rvv10 | 600 | H24O12 | 7.701 | 6 | −189.29032 | 0.011 | 0.0062 |
| VASP | r2scan+rvv10 | 600 | H24O12 | 7.701 | 18 | −189.29003 | −0.193 | 0.0065 |
| VASP | r2scan+rvv10 (spin) | 500 | H8O4 | 6.227 | 12 | −63.04217 |  | 0.1829 |
| VASP | r2scan+rvv10 | 600 | H8O4 | 6.065 | 12 | −63.09342 | 0.128 | 0.0228 |
| VASP | r2scan+rvv10 | 600 | H8O4 | 6.065 | 40 | −63.09322 | −0.156 | 0.0229 |
| VASP | r2scan+rvv10 (spin) | 500 | Na4H20Te2O10 | 11.470 | 8 | −228.92308 |  | 0.1081 |
| VASP | r2scan+rvv10 | 600 | Na4H20Te2O10 | 11.144 | 6 | −229.04432 | 0.045 | 0.0125 |
| VASP | r2scan+rvv10 | 600 | Na4H20Te2O10 | 11.144 | 18 | −229.04967 | −0.060 | 0.0135 |
